# The insertion of one atom for F1-1: AcV9Sn2

Its self-consistent runs, the preliminary ones and those for corrections included. Energies and band edges depend on the cutoff and k-points, and different programs and functionals share no zero
| Program | Functional | Cutoff (eV) | Cell | Å³/atom | k-points | Energy (eV) | Pressure (GPa) | Largest force (eV/Å) |
| --- | --- | --- | --- | --- | --- | --- | --- | --- |
| VASP | r2scan+rvv10 (spin) | 600 | Ac1V9Sn2H1 | 16.841 | 26 | −265.00605 | −0.551 | 0.3417 |
| VASP | r2scan+rvv10 (spin) | 600 | Ac1V9Sn2H1 | 16.841 | 26 | −265.00609 | −0.547 | 0.3419 |
| VASP | r2scan+rvv10 (spin) | 600 | Ac1V9Sn2H1 | 16.841 | 26 | −265.00576 | −0.548 | 0.3385 |
| VASP | r2scan+rvv10 (spin) | 600 | Ac1V9Sn2H1 | 16.787 | 26 | −265.03617 | 0.001 | 0.0183 |
| VASP | r2scan+rvv10 (spin) | 600 | Ac1V9Sn2H1 | 16.851 | 26 | −264.99532 | −0.497 | 0.3001 |
| VASP | r2scan+rvv10 (spin) | 600 | Ac1V9Sn2H1 | 16.851 | 26 | −264.99501 | −0.570 | 0.2994 |
| VASP | r2scan+rvv10 (spin) | 600 | Ac1V9Sn2H1 | 16.851 | 26 | −264.83928 | −1.324 | 0.3380 |
| VASP | r2scan+rvv10 (spin) | 600 | Ac1V9Sn2H1 | 16.795 | 26 | −265.05267 | 0.026 | 0.0138 |
| VASP | r2scan+rvv10 (spin) | 600 | Ac1V9Sn2H1 | 16.790 | 26 | −265.05288 | 0.064 | 0.0065 |
| VASP | r2scan+rvv10 (spin) | 600 | Ac1V9Sn2H1 | 16.790 | 74 | −265.04912 | 0.078 | 0.0715 |
| VASP | r2scan+rvv10 (spin) | 600 | Ac1V9Sn2 | 18.050 | 10 | −261.26196 | −0.029 | 0.0047 |
| VASP | r2scan+rvv10 (spin) | 600 | Ac1V9Sn2 | 18.050 | 19 | −261.27021 | −0.139 | 0.0321 |
| VASP | r2scan+rvv10 (spin) | 600 | Ac1V9Sn2 | 18.041 | 26 | −261.26087 | 0.039 | 0.0150 |
| VASP | r2scan+rvv10 (spin) | 600 | Ac1V9Sn2 | 18.041 | 74 | −261.27092 | −0.028 | 0.0431 |
